# A comparison of methods: BaTi12Zn4

BaTi12Zn4 is treated as an alloy, with no charges.

VASP's OUTCAR for polymorph F1, relaxed in r2SCAN+D3(BJ)
  FREE ENERGIE OF THE ION-ELECTRON SYSTEM (eV)
  ---------------------------------------------------
  free  energy   TOTEN  =      -501.60441505 eV
  energy  without entropy=     -501.42551732  energy(sigma->0) =     -501.51496619
 Edisp (eV)   -8.57643
  in kB     -14.08787   -14.08787    -6.90450     0.00000     0.00000     0.00000
  external pressure =      -11.69 kB  Pullay stress =        0.00 kB
 VOLUME and BASIS-vectors are now :
 -----------------------------------------------------------------------------
  energy-cutoff  :      600.00
  volume of cell :      636.08
      direct lattice vectors                 reciprocal lattice vectors
    -0.000000000 -4.184365081 -0.000000000     0.000000000 -0.238984883  0.013763129
    -4.184365081 -0.000000000 -0.000000000    -0.238984883  0.000000000 -0.013763129
     2.092182540 -2.092182540-36.328947750     0.000000000  0.000000000 -0.027526258
  length of vectors
     4.184365081  4.184365081 36.449237306     0.239380864  0.239380864  0.027526258

VASP's OUTCAR for polymorph F1, relaxed in r2SCAN+D4
  FREE ENERGIE OF THE ION-ELECTRON SYSTEM (eV)
  ---------------------------------------------------
  free  energy   TOTEN  =      -495.62336847 eV
  energy  without entropy=     -495.44048143  energy(sigma->0) =     -495.53192495
  Edisp (eV):   -2.50654
  in kB     -15.12705   -15.12705    -7.18089     0.00000     0.00000     0.00000
  external pressure =      -12.48 kB  Pullay stress =        0.00 kB
 VOLUME and BASIS-vectors are now :
 -----------------------------------------------------------------------------
  energy-cutoff  :      600.00
  volume of cell :      650.19
      direct lattice vectors                 reciprocal lattice vectors
     0.000000000 -4.217303637  0.000000000    -0.000000000 -0.237118331  0.013677215
    -4.217303637  0.000000000 -0.000000000    -0.237118331 -0.000000000 -0.013677215
     2.108651819 -2.108651819-36.557150394     0.000000000  0.000000000 -0.027354430
  length of vectors
     4.217303637  4.217303637 36.678577806     0.237512461  0.237512461  0.027354430

VASP's OUTCAR for polymorph F1, relaxed in r2SCAN+rVV10
  FREE ENERGIE OF THE ION-ELECTRON SYSTEM (eV)
  ---------------------------------------------------
  free  energy   TOTEN  =      -482.38221078 eV
  energy  without entropy=     -482.20055087  energy(sigma->0) =     -482.29138083
  in kB     -14.19158   -14.19158    -6.77733     0.00000    -0.00000     0.00000
  external pressure =      -11.72 kB  Pullay stress =        0.00 kB
 VOLUME and BASIS-vectors are now :
 -----------------------------------------------------------------------------
  energy-cutoff  :      600.00
  volume of cell :      642.56
      direct lattice vectors                 reciprocal lattice vectors
    -0.000000000 -4.203139836  0.000000000    -0.000000000 -0.237917376  0.013746941
    -4.203139836  0.000000000 -0.000000000    -0.237917376  0.000000000 -0.013746941
     2.101569918 -2.101569918-36.371728656     0.000000000 -0.000000000 -0.027493882
  length of vectors
     4.203139836  4.203139836 36.492956000     0.238314196  0.238314196  0.027493882

VASP's OUTCAR for polymorph F2, relaxed in r2SCAN+D3(BJ)
  FREE ENERGIE OF THE ION-ELECTRON SYSTEM (eV)
  ---------------------------------------------------
  free  energy   TOTEN  =      -501.11656152 eV
  energy  without entropy=     -500.91826217  energy(sigma->0) =     -501.01741184
 Edisp (eV)   -8.69309
  in kB     -12.64462   -12.59221   -12.10157     0.00000     0.00000     0.00000
  external pressure =      -12.45 kB  Pullay stress =        0.00 kB
 VOLUME and BASIS-vectors are now :
 -----------------------------------------------------------------------------
  energy-cutoff  :      600.00
  volume of cell :      624.96
      direct lattice vectors                 reciprocal lattice vectors
     0.000000000 -3.979117104  0.000000000     0.000000000 -0.251312031  0.012794840
     4.019115296  0.000000000  0.000000000     0.248810976  0.000000000 -0.000000000
     0.000000000  1.989558552 39.078252025    -0.000000000  0.000000000  0.025589681
  length of vectors
     3.979117104  4.019115296 39.128865618     0.251637527  0.248810976  0.025589681

VASP's OUTCAR for polymorph F2, relaxed in r2SCAN+D4
  FREE ENERGIE OF THE ION-ELECTRON SYSTEM (eV)
  ---------------------------------------------------
  free  energy   TOTEN  =      -495.05168279 eV
  energy  without entropy=     -494.85198746  energy(sigma->0) =     -494.95183512
  Edisp (eV):   -2.53046
  in kB     -12.64873   -12.41663   -12.35646     0.00000     0.00000     0.00000
  external pressure =      -12.47 kB  Pullay stress =        0.00 kB
 VOLUME and BASIS-vectors are now :
 -----------------------------------------------------------------------------
  energy-cutoff  :      600.00
  volume of cell :      638.04
      direct lattice vectors                 reciprocal lattice vectors
     0.000000000 -4.007082023  0.000000000     0.000000000 -0.249558156  0.012706958
     4.046607154  0.000000000  0.000000000     0.247120603  0.000000000 -0.000000000
     0.000000000  2.003541012 39.348521767    -0.000000000  0.000000000  0.025413915
  length of vectors
     4.007082023  4.046607154 39.399496721     0.249881452  0.247120603  0.025413915

VASP's OUTCAR for polymorph F2, relaxed in r2SCAN+rVV10
  FREE ENERGIE OF THE ION-ELECTRON SYSTEM (eV)
  ---------------------------------------------------
  free  energy   TOTEN  =      -481.81919793 eV
  energy  without entropy=     -481.62000194  energy(sigma->0) =     -481.71959993
  in kB     -12.67125   -12.38543   -12.40599     0.00000    -0.00000     0.00000
  external pressure =      -12.49 kB  Pullay stress =        0.00 kB
 VOLUME and BASIS-vectors are now :
 -----------------------------------------------------------------------------
  energy-cutoff  :      600.00
  volume of cell :      634.58
      direct lattice vectors                 reciprocal lattice vectors
     0.000000000 -4.001361659 -0.000000000     0.000000000 -0.249914925  0.012745153
     4.042555998  0.000000000  0.000000000     0.247368249  0.000000000 -0.000000000
     0.000000000  2.000680830 39.230600946     0.000000000 -0.000000000  0.025490305
  length of vectors
     4.001361659  4.042555998 39.281583145     0.250239703  0.247368249  0.025490305

VASP's OUTCAR for polymorph F3, relaxed in r2SCAN+D3(BJ)
  FREE ENERGIE OF THE ION-ELECTRON SYSTEM (eV)
  ---------------------------------------------------
  free  energy   TOTEN  =      -501.48777335 eV
  energy  without entropy=     -501.30013353  energy(sigma->0) =     -501.39395344
 Edisp (eV)   -8.66021
  in kB     -11.64421   -10.55893   -10.52495     0.00000     0.00000    -0.06493
  external pressure =      -10.91 kB  Pullay stress =        0.00 kB
 VOLUME and BASIS-vectors are now :
 -----------------------------------------------------------------------------
  energy-cutoff  :      600.00
  volume of cell :      628.98
      direct lattice vectors                 reciprocal lattice vectors
     0.209885387  0.000000000 -4.044741187    -0.000009017 -0.000000000 -0.247235075
     0.000000000 -4.053682467  0.000000000    -0.013033917 -0.246689278 -0.000676342
   -38.361527104  2.026841234  0.001399057    -0.026067833 -0.000000000 -0.001352684
  length of vectors
     4.050183100  4.053682467 38.415034154     0.247235076  0.247034289  0.026102906

VASP's OUTCAR for polymorph F3, relaxed in r2SCAN+D4
  FREE ENERGIE OF THE ION-ELECTRON SYSTEM (eV)
  ---------------------------------------------------
  free  energy   TOTEN  =      -495.46574682 eV
  energy  without entropy=     -495.27744873  energy(sigma->0) =     -495.37159777
  Edisp (eV):   -2.52839
  in kB     -11.76316    -9.93076    -9.93434     0.00000     0.00000    -0.12225
  external pressure =      -10.54 kB  Pullay stress =        0.00 kB
 VOLUME and BASIS-vectors are now :
 -----------------------------------------------------------------------------
  energy-cutoff  :      600.00
  volume of cell :      643.06
      direct lattice vectors                 reciprocal lattice vectors
     0.211806057  0.000000000 -4.077020681    -0.000044307 -0.000000000 -0.245279449
     0.000000000 -4.085668885  0.000000000    -0.012951656 -0.244757965 -0.000672854
   -38.605463685  2.042834443  0.006973624    -0.025903312 -0.000000000 -0.001345708
  length of vectors
     4.082518762  4.085668885 38.659475521     0.245279453  0.245101325  0.025938244

VASP's OUTCAR for polymorph F3, relaxed in r2SCAN+rVV10
  FREE ENERGIE OF THE ION-ELECTRON SYSTEM (eV)
  ---------------------------------------------------
  free  energy   TOTEN  =      -482.22059701 eV
  energy  without entropy=     -482.03061591  energy(sigma->0) =     -482.12560646
  in kB     -13.18289   -10.36144   -10.41369     0.00000    -0.00000    -0.16581
  external pressure =      -11.32 kB  Pullay stress =        0.00 kB
 VOLUME and BASIS-vectors are now :
 -----------------------------------------------------------------------------
  energy-cutoff  :      600.00
  volume of cell :      638.45
      direct lattice vectors                 reciprocal lattice vectors
     0.206292172 -0.000000000 -4.063633418    -0.000284637  0.000000000 -0.246099639
     0.000000000 -4.071525252 -0.000000000    -0.012957211 -0.245608203 -0.000657779
   -38.590817613  2.035762626  0.044633863    -0.025914422  0.000000000 -0.001315557
  length of vectors
     4.068866306  4.071525252 38.644501882     0.246099804  0.245950628  0.025947793

VASP's OUTCAR for Ba, relaxed in r2SCAN+D3(BJ)
  FREE ENERGIE OF THE ION-ELECTRON SYSTEM (eV)
  ---------------------------------------------------
  free  energy   TOTEN  =       -27.85826934 eV
  energy  without entropy=      -27.85224193  energy(sigma->0) =      -27.85525563
 Edisp (eV)   -0.09348
  in kB      -0.86533    -0.86533    -0.86533    -0.00000    -0.00000     0.00000
  external pressure =       -0.87 kB  Pullay stress =        0.00 kB
 VOLUME and BASIS-vectors are now :
 -----------------------------------------------------------------------------
  energy-cutoff  :      600.00
  volume of cell :       63.99
      direct lattice vectors                 reciprocal lattice vectors
    -2.519677557  2.519677557  2.519677557    -0.000000000  0.198438089  0.198438089
     2.519677557 -2.519677557  2.519677557     0.198438089 -0.000000000  0.198438089
     2.519677557  2.519677557 -2.519677557     0.198438089  0.198438089 -0.000000000
  length of vectors
     4.364209547  4.364209547  4.364209547     0.280633837  0.280633837  0.280633837

VASP's OUTCAR for Ba, relaxed in r2SCAN+D4
  FREE ENERGIE OF THE ION-ELECTRON SYSTEM (eV)
  ---------------------------------------------------
  free  energy   TOTEN  =       -27.80985176 eV
  energy  without entropy=      -27.80380498  energy(sigma->0) =      -27.80682837
  Edisp (eV):   -0.04441
  in kB      -0.63052    -0.63052    -0.63052    -0.00000     0.00000     0.00000
  external pressure =       -0.63 kB  Pullay stress =        0.00 kB
 VOLUME and BASIS-vectors are now :
 -----------------------------------------------------------------------------
  energy-cutoff  :      600.00
  volume of cell :       64.82
      direct lattice vectors                 reciprocal lattice vectors
    -2.530524440  2.530524440  2.530524440    -0.000000000  0.197587501  0.197587501
     2.530524440 -2.530524440  2.530524440     0.197587501 -0.000000000  0.197587501
     2.530524440  2.530524440 -2.530524440     0.197587501  0.197587501 -0.000000000
  length of vectors
     4.382996900  4.382996900  4.382996900     0.279430923  0.279430923  0.279430923

VASP's OUTCAR for Ba, relaxed in r2SCAN+rVV10
  FREE ENERGIE OF THE ION-ELECTRON SYSTEM (eV)
  ---------------------------------------------------
  free  energy   TOTEN  =       -27.35459947 eV
  energy  without entropy=      -27.34856998  energy(sigma->0) =      -27.35158473
  in kB      -0.68555    -0.68555    -0.68555     0.00000     0.00000     0.00000
  external pressure =       -0.69 kB  Pullay stress =        0.00 kB
 VOLUME and BASIS-vectors are now :
 -----------------------------------------------------------------------------
  energy-cutoff  :      600.00
  volume of cell :       63.54
      direct lattice vectors                 reciprocal lattice vectors
    -2.513766232  2.513766232  2.513766232     0.000000000  0.198904733  0.198904733
     2.513766232 -2.513766232  2.513766232     0.198904733  0.000000000  0.198904733
     2.513766232  2.513766232 -2.513766232     0.198904733  0.198904733  0.000000000
  length of vectors
     4.353970832  4.353970832  4.353970832     0.281293770  0.281293770  0.281293770

VASP's OUTCAR for Ti2Zn, relaxed in r2SCAN+D3(BJ)
  FREE ENERGIE OF THE ION-ELECTRON SYSTEM (eV)
  ---------------------------------------------------
  free  energy   TOTEN  =       -40.59580987 eV
  energy  without entropy=      -40.58172997  energy(sigma->0) =      -40.58876992
 Edisp (eV)   -0.80236
  in kB     -11.40618   -11.40618   -11.12993     0.00000    -0.00000     0.00000
  external pressure =      -11.31 kB  Pullay stress =        0.00 kB
 VOLUME and BASIS-vectors are now :
 -----------------------------------------------------------------------------
  energy-cutoff  :      600.00
  volume of cell :       47.17
      direct lattice vectors                 reciprocal lattice vectors
     0.000000000 -2.998870608  0.000000000     0.000000000 -0.333458869  0.095320101
    -2.998870608  0.000000000  0.000000000    -0.333458869  0.000000000 -0.095320101
     1.499435304 -1.499435304 -5.245483339     0.000000000  0.000000000 -0.190640201
  length of vectors
     2.998870608  2.998870608  5.657888999     0.346815136  0.346815136  0.190640201

VASP's OUTCAR for Ti2Zn, relaxed in r2SCAN+D4
  FREE ENERGIE OF THE ION-ELECTRON SYSTEM (eV)
  ---------------------------------------------------
  free  energy   TOTEN  =       -40.05301931 eV
  energy  without entropy=      -40.03992618  energy(sigma->0) =      -40.04647275
  Edisp (eV):   -0.25028
  in kB     -13.88850   -13.88850   -12.91893     0.00000     0.00000     0.00000
  external pressure =      -13.57 kB  Pullay stress =        0.00 kB
 VOLUME and BASIS-vectors are now :
 -----------------------------------------------------------------------------
  energy-cutoff  :      600.00
  volume of cell :       47.97
      direct lattice vectors                 reciprocal lattice vectors
     0.000000000 -3.016838882  0.000000000     0.000000000 -0.331472790  0.094863777
    -3.016838882  0.000000000  0.000000000    -0.331472790  0.000000000 -0.094863777
     1.508419441 -1.508419441 -5.270715705     0.000000000  0.000000000 -0.189727554
  length of vectors
     3.016838882  3.016838882  5.686044536     0.344780142  0.344780142  0.189727554

VASP's OUTCAR for Ti2Zn, relaxed in r2SCAN+rVV10
  FREE ENERGIE OF THE ION-ELECTRON SYSTEM (eV)
  ---------------------------------------------------
  free  energy   TOTEN  =       -38.85670583 eV
  energy  without entropy=      -38.84368056  energy(sigma->0) =      -38.85019320
  in kB     -13.28843   -13.28843   -12.34030     0.00000     0.00000     0.00000
  external pressure =      -12.97 kB  Pullay stress =        0.00 kB
 VOLUME and BASIS-vectors are now :
 -----------------------------------------------------------------------------
  energy-cutoff  :      600.00
  volume of cell :       47.84
      direct lattice vectors                 reciprocal lattice vectors
    -3.014538348  0.000000000 -0.000000000    -0.331725752  0.000000000 -0.094979337
     0.000000000  3.014538348  0.000000000     0.000000000  0.331725752 -0.094979337
     1.507269174 -1.507269174 -5.264302935     0.000000000  0.000000000 -0.189958673
  length of vectors
     3.014538348  3.014538348  5.679489952     0.345055139  0.345055139  0.189958673

VASP's OUTCAR for Ti, relaxed in r2SCAN+D3(BJ)
  FREE ENERGIE OF THE ION-ELECTRON SYSTEM (eV)
  ---------------------------------------------------
  free  energy   TOTEN  =       -30.90360349 eV
  energy  without entropy=      -30.89492215  energy(sigma->0) =      -30.89926282
 Edisp (eV)   -0.58487
  in kB     -19.24591   -19.24591   -12.37275    -0.00000    -0.00000    -0.00000
  external pressure =      -16.95 kB  Pullay stress =        0.00 kB
 VOLUME and BASIS-vectors are now :
 -----------------------------------------------------------------------------
  energy-cutoff  :      600.00
  volume of cell :       33.81
      direct lattice vectors                 reciprocal lattice vectors
     2.918353986  0.000000000  0.000000000     0.342658911  0.197834215  0.000000000
    -1.459176993  2.527368689  0.000000000     0.000000000  0.395668429  0.000000000
     0.000000000  0.000000000  4.583684286     0.000000000  0.000000000  0.218165113
  length of vectors
     2.918353986  2.918353986  4.583684286     0.395668429  0.395668429  0.218165113

VASP's OUTCAR for Ti, relaxed in r2SCAN+D4
  FREE ENERGIE OF THE ION-ELECTRON SYSTEM (eV)
  ---------------------------------------------------
  free  energy   TOTEN  =       -30.46109540 eV
  energy  without entropy=      -30.45239443  energy(sigma->0) =      -30.45674492
  Edisp (eV):   -0.13565
  in kB     -19.64441   -19.64441   -12.25313     0.00000     0.00000    -0.00000
  external pressure =      -17.18 kB  Pullay stress =        0.00 kB
 VOLUME and BASIS-vectors are now :
 -----------------------------------------------------------------------------
  energy-cutoff  :      600.00
  volume of cell :       34.43
      direct lattice vectors                 reciprocal lattice vectors
     2.937002631 -0.000000000  0.000000000     0.340483182  0.196578057 -0.000000000
    -1.468501315  2.543518889  0.000000000     0.000000000  0.393156113 -0.000000000
     0.000000000  0.000000000  4.609516813    -0.000000000 -0.000000000  0.216942478
  length of vectors
     2.937002631  2.937002631  4.609516813     0.393156113  0.393156113  0.216942478

VASP's OUTCAR for Ti, relaxed in r2SCAN+rVV10
  FREE ENERGIE OF THE ION-ELECTRON SYSTEM (eV)
  ---------------------------------------------------
  free  energy   TOTEN  =       -29.77199593 eV
  energy  without entropy=      -29.76331688  energy(sigma->0) =      -29.76765640
  in kB     -19.66079   -19.66079   -12.32110     0.00000    -0.00000     0.00000
  external pressure =      -17.21 kB  Pullay stress =        0.00 kB
 VOLUME and BASIS-vectors are now :
 -----------------------------------------------------------------------------
  energy-cutoff  :      600.00
  volume of cell :       34.34
      direct lattice vectors                 reciprocal lattice vectors
     2.934152911  0.000000000  0.000000000     0.340813867  0.196768978 -0.000000000
    -1.467076456  2.541050960  0.000000000     0.000000000  0.393537956  0.000000000
     0.000000000  0.000000000  4.605289693     0.000000000 -0.000000000  0.217141606
  length of vectors
     2.934152911  2.934152911  4.605289693     0.393537956  0.393537956  0.217141606
